# Local structure and the atoms' vibrations: NaZn6Cu6Ag5I24, polymorph S908

The nominal charges in NaZn6Cu6Ag5I24 are Na +1, Zn +2, Cu +1, Ag +1 and I -1.

Local structure and the atoms' vibrations of polymorph S908: near contacts, from the learned potential's harmonic phonons
| Pair | Contacts in the primitive cell | Mean length (Å) | Static variance (Å²) | Thermal σ² at 20 K (Å²) | At 300 K | Range of lengths (Å) | Range of σ² at 300 K |
| --- | --- | --- | --- | --- | --- | --- | --- |
| Na–Cu | 1 | 3.128 | 0.0000 | 0.0080 | 0.0373 | 3.128 to 3.128 | 0.0373 to 0.0373 |
| Na–Zn | 1 | 3.371 | 0.0000 | 0.0080 | 0.0410 | 3.371 to 3.371 | 0.0410 to 0.0410 |
| Na–I from 2.94 Å | 3 | 2.981 | 0.0010 | 0.0053 | 0.0156 | 2.941 to 3.020 | 0.0128 to 0.0189 |
| Na–I from 3.31 Å | 2 | 3.336 | 0.0005 | 0.0099 | 0.0634 | 3.314 to 3.357 | 0.0550 to 0.0719 |
| Na–I from 3.57 Å | 1 | 3.568 | 0.0000 | 0.0108 | 0.0779 | 3.568 to 3.568 | 0.0779 to 0.0779 |
| Cu–I | 24 | 2.627 | 0.0004 | 0.0032 | 0.0121 | 2.579 to 2.672 | 0.0083 to 0.0175 |
| Zn–I | 24 | 2.618 | 0.0007 | 0.0023 | 0.0062 | 2.535 to 2.691 | 0.0042 to 0.0092 |
| Ag–I | 20 | 2.809 | 0.0002 | 0.0027 | 0.0118 | 2.782 to 2.842 | 0.0102 to 0.0148 |

The atoms' vibrations in S908, where β is the reduced partition function ratio for a nominal isotope one unit heavier than the element's mean mass
| Element | Kinetic energy at 300 K (meV) | Mean force constant (N/m) | 1000 ln β per mass unit at 300 K | At 600 K |
| --- | --- | --- | --- | --- |
| Na | 40.53 | 32 | 2.83 | 0.71 |
| Cu | 39.64 | 43 | 0.51 | 0.13 |
| Zn | 40.51 | 91 | 1.01 | 0.26 |
| Ag | 39.29 | 44 | 0.18 | 0.05 |
| I | 39.50 | 73 | 0.22 | 0.06 |

Limits and warnings
The motion is harmonic, so the peaks are symmetric. These values have no error bar of their own. In a shaken cell the potential's harmonic forces are 1.03 times r²SCAN+rVV10's, and σ² goes as the inverse square root of that ratio when cold and as its inverse when hot.
In S908 52% of the rms force at 600 K isn't harmonic, so its values at that temperature and above are rough.
For Cu in S908 54% of the rms force isn't harmonic at 300 K, so that element's motion is rough from there.
No separate long-range electric term is added to the phonons, so the splitting of longitudinal from transverse optical modes is missing at Γ and rough near it.

Wall time and hardware
The phonons, the pair distributions and the neutron spectra together, in the learned potential, for S908 (42 atoms in the cell): 20 s on one H100 and 20 CPU cores, both shared with up to five other calculations.
